# A swap for F1-1: Cs8Na8LiGaCuAgCl20

Its self-consistent runs, the preliminary ones and those for corrections included. Energies and band edges depend on the cutoff and k-points, and different programs and functionals share no zero. A gap that is reported also takes in k-points off these meshes
| Program | Functional | Cutoff (eV) | Cell | Å³/atom | k-points | Energy (eV) | Band edges on its mesh (eV) | Pressure (GPa) | Largest force (eV/Å) |
| --- | --- | --- | --- | --- | --- | --- | --- | --- | --- |
| Our DFT code | r2scan+rvv10 | 500 | Cs8Na8Li1Ag1Cu1Ga1Cl20 | 28.970 | 7 | −97336.18341 | 3.5693 6.6587 | 0.069 | 0.0295 |
| Our DFT code | r2scan+rvv10 | 500 | Cs8Na8Li1Ag1Cu1Ga1Cl20 | 29.059 | 7 | −97336.18592 | 3.5474 6.6562 | −0.001 | 0.0108 |
| Our DFT code | r2scan+rvv10 | 500 | Cs8Na8Li1Ag1Cu1Ga1Cl20 | 29.059 | 23 | −97336.18592 | 3.5479 6.6400 | −0.001 | 0.0111 |
| Our DFT code | r2scan+rvv10 | 500 | Cs16Na16Li2Cu2Ag2Ga2Cl40 | 29.059 | 3 | −194672.34748 | 3.5771 6.6544 | −0.031 | 0.0150 |
| Our DFT code | r2scan+rvv10 (spin) | 500 | Cs16Na16Li2Cu2Ag2Ga2Cl40 | 29.059 | 3 | −194672.34748 | 3.5771 6.6544 | −0.031 | 0.0149 |
| Our DFT code | r2scan+rvv10 | 500 | Cs16Na16Li2Cu2Ag2Ga2Cl40 | 29.059 | 3 | −194672.26268 | 4.1695 6.5942 | 0.005 | 0.0158 |
| Our DFT code | r2scan+rvv10 (spin) | 500 | Cs16Na16Li2Cu2Ag2Ga2Cl40 | 29.059 | 3 | −194672.26268 | 4.1696 6.5942 | 0.005 | 0.0158 |
| Our DFT code | r2scan+rvv10 (spin) | 500 | Cs16Na16Li2Cu2Ag2Ga2Cl40 | 29.059 | 3 | −194672.26268 | 4.1696 6.5942 | 0.006 | 0.0158 |
| Our DFT code | r2scan+rvv10 | 500 | Cs16Na16Li2Ag2Cu2Ga2Cl40 | 29.059 | 3 | −194672.15099 | 3.6071 6.7062 | 0.003 | 0.0127 |
| Our DFT code | r2scan+rvv10 (spin) | 500 | Cs16Na16Li2Ag2Cu2Ga2Cl40 | 29.059 | 3 | −194672.15099 | 3.6072 6.7062 | 0.003 | 0.0127 |
| Our DFT code | r2scan+rvv10 (spin) | 500 | Cs16Na16Li2Ag2Cu2Ga2Cl40 | 29.059 | 3 | −194672.15099 | 3.6071 6.7062 | 0.003 | 0.0127 |
| Our DFT code | r2scan+rvv10 | 500 | Cs8Na8Li1Ag1Cu1Ga1Cl20 | 29.059 | 10 | −97336.18590 | 3.5480 6.6283 | −0.001 | 0.0111 |
| Our DFT code | r2scan+rvv10 | 500 | Cs8Na8Li1Ag1Cu1Ga1Cl20 | 29.059 | 7 | −97336.18592 | 3.5475 6.6562 |  |  |
| Our DFT code | r2scan+rvv10 | 500 | Cs8Na8Li1Ag1Cu1Ga1Cl20 | 29.059 | 5 | −97336.18594 | 3.5481 6.6341 | −0.001 | 0.0111 |
| Our DFT code | r2scan+rvv10 | 500 | Cs16Na16Li2Cu2Ag2Ga2Cl40 | 29.059 | 6 | −194672.34765 | 3.5775 6.6521 | −0.031 | 0.0146 |
| Our DFT code | r2scan+rvv10 | 500 | Cs16Na16Li2Cu2Ag2Ga2Cl40 | 29.059 | 6 | −194672.26274 | 4.1694 6.5873 | 0.006 | 0.0159 |
| Our DFT code | r2scan+rvv10 | 500 | Cs16Na16Li2Ag2Cu2Ga2Cl40 | 29.059 | 3 | −194672.37190 | 3.5487 6.6360 | −0.001 | 0.0143 |
| Our DFT code | r2scan+rvv10 | 500 | Cs16Ag2Na16Li2Cu2Ga2Cl40 | 29.059 | 3 | −194670.81015 | 3.7445 6.6425 | 0.079 | 0.0109 |
| Our DFT code | r2scan+rvv10 (spin) | 500 | Cs16Ag2Na16Li2Cu2Ga2Cl40 | 29.059 | 3 | −194670.81015 | 3.7445 6.6425 | 0.079 | 0.0109 |
| Our DFT code | r2scan+rvv10 | 500 | Cs16Ga2Na16Li2Ag2Cu2Cl40 | 29.059 | 3 | −194670.65360 | 3.5831 6.4970 | 0.090 | 0.0101 |
| Our DFT code | r2scan+rvv10 (spin) | 500 | Cs16Ga2Na16Li2Ag2Cu2Cl40 | 29.059 | 3 | −194670.65360 | 3.5831 6.4970 | 0.090 | 0.0100 |
| Our DFT code | r2scan+rvv10 (spin) | 500 | Cs16Ga2Na16Li2Ag2Cu2Cl40 | 29.059 | 3 | −194670.65360 | 3.5831 6.4970 | 0.090 | 0.0101 |
| Our DFT code | r2scan+rvv10 | 500 | Cs16Ag2Na16Li2Cu2Ga2Cl40 | 29.059 | 6 | −194670.81073 | 3.7444 6.6425 | 0.079 | 0.0110 |
| Our DFT code | r2scan+rvv10 | 500 | Cs16Na16Li2Ag2Cu2Ga2Cl40 | 29.059 | 3 | −194672.37183 | 3.5541 6.6358 | −0.000 | 0.0132 |
